# A search for the easiest sulfiding for S1: MnSnN6O18

Its self-consistent runs, the preliminary ones and those for corrections included. Energies and band edges depend on the cutoff and k-points, and different programs and functionals share no zero
| Program | Functional | Cutoff (eV) | Cell | Å³/atom | k-points | Energy (eV) | Pressure (GPa) | Largest force (eV/Å) |
| --- | --- | --- | --- | --- | --- | --- | --- | --- |
| VASP | r2scan+rvv10 (spin) | 500 | O8 | 12.975 | 12 | −45.84282 |  | 0.6843 |
| VASP | r2scan+rvv10 (spin) | 600 | O8 | 16.454 | 12 | −46.56325 | 0.070 | 0.0352 |
| VASP | r2scan+rvv10 (spin) | 600 | O8 | 16.393 | 9 | −46.56359 | 0.007 | 0.0042 |
| VASP | r2scan+rvv10 | 500 | O8 | 16.393 | 9 | −40.87265 |  | 0.2181 |
| VASP | r2scan+rvv10 (spin) | 500 | O8 | 16.393 | 9 | −46.54343 |  | 0.1065 |
| VASP | r2scan+rvv10 (spin) | 500 | O8 | 16.393 | 9 | −46.54144 |  | 0.0978 |
| VASP | r2scan+rvv10 (spin) | 500 | O16 | 16.393 | 9 | −93.06973 |  | 0.0946 |
| VASP | r2scan+rvv10 (spin) | 500 | O16 | 16.393 | 10 | −93.08538 |  | 0.0902 |
| VASP | r2scan+rvv10 (spin) | 600 | O8 | 16.393 | 26 | −46.56325 | −0.108 | 0.0045 |
| VASP | r2scan+rvv10 (spin) | 500 | O8 | 12.975 | 24 | −45.84319 |  | 0.6848 |
| VASP | r2scan+rvv10 (spin) | 500 | O8 | 12.975 | 24 | −46.15198 |  | 0.6853 |
| VASP | r2scan+rvv10 (spin) | 500 | O16 | 12.975 | 22 | −92.15458 |  | 0.7489 |
| VASP | r2scan+rvv10 (spin) | 500 | N6O12 | 13.943 | 4 | −126.93005 |  | 0.2889 |
| VASP | r2scan+rvv10 | 600 | N6O12 | 12.153 | 4 | −127.19616 | 0.095 | 0.0228 |
| VASP | r2scan+rvv10 | 600 | N6O12 | 12.153 | 11 | −127.19592 | −0.113 | 0.0236 |
| VASP | r2scan+rvv10 (spin) | 500 | Sn4Mn4O16 | 10.534 | 8 | −302.06199 |  | 0.0970 |
| VASP | r2scan+rvv10 (spin) | 600 | Sn4Mn4O16 | 10.446 | 8 | −302.14793 | 0.064 | 0.0059 |
| VASP | r2scan+rvv10 | 500 | Sn4Mn4O16 | 10.446 | 8 | −293.01881 |  | 0.5461 |
| VASP | r2scan+rvv10 (spin) | 500 | Sn4Mn4O16 | 10.446 | 8 | −302.07310 |  | 0.0176 |
| VASP | r2scan+rvv10 (spin) | 500 | Sn4Mn4O16 | 10.446 | 8 | −302.02545 |  | 0.0531 |
| VASP | r2scan+rvv10 (spin) | 500 | Sn4Mn4O16 | 10.446 | 8 | −302.06970 |  | 0.0252 |
| VASP | r2scan+rvv10 (spin) | 600 | Sn4Mn4O16 | 10.446 | 24 | −302.15066 | 0.057 | 0.0071 |
| VASP | r2scan+rvv10 (spin) | 500 | Mn2O4 | 9.216 | 24 | −67.52365 |  | 0.0808 |
| VASP | r2scan+rvv10 (spin) | 600 | Mn2O4 | 9.145 | 24 | −67.55967 | 0.190 | 0.0027 |
| VASP | r2scan+rvv10 (spin) | 600 | Mn2O4 | 9.145 | 84 | −67.56318 | 0.190 | 0.0009 |
| VASP | r2scan+rvv10 | 500 | Mn2O4 | 9.145 | 36 | −64.30268 |  | 0.3755 |
| VASP | r2scan+rvv10 (spin) | 500 | Mn2O4 | 9.145 | 36 | −67.52875 |  | 0.0042 |
| VASP | r2scan+rvv10 (spin) | 500 | Mn2O4 | 9.145 | 36 | −67.63208 |  | 0.0850 |
| VASP | r2scan+rvv10 (spin) | 500 | Mn4O8 | 9.145 | 20 | −135.22789 |  | 0.2880 |
| VASP | r2scan+rvv10 (spin) | 500 | Mn2O4 | 9.145 | 40 | −67.52808 |  | 0.0040 |
| VASP | r2scan+rvv10 (spin) | 500 | Mn4O8 | 9.145 | 30 | −135.19733 |  | 0.1274 |
| VASP | r2scan+rvv10 (spin) | 500 | Mn2O4 | 9.145 | 39 | −67.52843 |  | 0.0041 |
| VASP | r2scan+rvv10 (spin) | 500 | Mn4O8 | 9.145 | 26 | −135.25944 |  | 0.0904 |
| VASP | r2scan+rvv10 (spin) | 500 | Mn4O8 | 9.145 | 36 | −135.24292 |  | 0.0984 |
| VASP | r2scan+rvv10 (spin) | 500 | Mn2O4 | 9.145 | 46 | −67.52791 |  | 0.0040 |
| VASP | r2scan+rvv10 (spin) | 600 | Mn4O8 | 9.107 | 8 | −135.30203 | 0.198 | 0.0148 |
| VASP | r2scan+rvv10 (spin) | 600 | Mn2O4 | 9.145 | 84 | −67.66625 | −1.633 | 0.0807 |
| VASP | r2scan+rvv10 (spin) | 500 | Sn4N16O48 | 13.207 | 5 | −551.78454 |  | 0.3441 |
| VASP | r2scan+rvv10 | 600 | Sn4N16O48 | 12.518 | 3 | −552.18328 | −0.004 | 0.0174 |
| VASP | r2scan+rvv10 | 600 | Sn4N16O48 | 12.518 | 15 | −552.18338 | −0.157 | 0.0182 |
| VASP | r2scan+rvv10 | 600 | S1H2 | 650.000 | 1 | −14.82476 | −0.001 | 0.0001 |
| VASP | r2scan+rvv10 | 600 | S1H2 | 650.000 | 1 | −14.82476 | −0.001 | 0.0002 |
| VASP | r2scan+rvv10 | 600 | O1H2 | 650.000 | 1 | −15.06425 | −0.002 | 0.0013 |
| VASP | r2scan+rvv10 | 600 | O1H2 | 650.000 | 1 | −15.06427 | −0.002 | 0.0012 |
| VASP | r2scan+rvv10 (spin) | 500 | Mn1S2O7 | 12.986 | 14 | −87.59804 |  | 0.1391 |
| VASP | r2scan+rvv10 (spin) | 600 | Mn1S2O7 | 12.638 | 10 | −87.67226 | 0.049 | 0.0065 |
| VASP | r2scan+rvv10 (spin) | 500 | Mn2S4O14 | 12.638 | 9 | −175.26354 |  | 0.0465 |
| VASP | r2scan+rvv10 (spin) | 500 | Mn1S2O7 | 12.638 | 18 | −87.61875 |  | 0.0352 |
| VASP | r2scan+rvv10 (spin) | 500 | Mn1S2O7 | 12.638 | 14 | −87.61900 |  | 0.0368 |
| VASP | r2scan+rvv10 (spin) | 500 | Mn2S4O14 | 12.638 | 9 | −175.24857 |  | 0.0437 |
| VASP | r2scan+rvv10 (spin) | 500 | Mn1S2O7 | 12.638 | 14 | −87.61848 |  | 0.0363 |
| VASP | r2scan+rvv10 (spin) | 500 | Mn2S4O14 | 12.638 | 8 | −175.26158 |  | 0.0420 |
| VASP | r2scan+rvv10 (spin) | 600 | Mn2S4O14 | 12.638 | 27 | −175.34892 | 0.078 | 0.0096 |
| VASP | r2scan+rvv10 (spin) | 500 | Sn2S2O10 | 13.141 | 12 | −143.69741 |  | 0.1630 |
| VASP | r2scan+rvv10 | 600 | Sn2S2O10 | 12.904 | 10 | −143.76320 | 0.227 | 0.0322 |
| VASP | r2scan+rvv10 | 600 | Sn2S2O10 | 12.904 | 44 | −143.76401 | 0.217 | 0.0327 |
